# Thermal expansion and heat capacity: VCo5F20, polymorph S5

The nominal charges in VCo5F20 are V +5, Co +3 and F -1.

Thermal expansion and heat capacity of polymorph S5, from harmonic phonons in the learned potential
| At 300 K | Value | Error bar | The bar covers |
| --- | --- | --- | --- |
| Volume expansion, first order (10⁻⁶/K) | 78.3 | ±5.4 | supercell, mesh and strain |
| Grüneisen parameter, αBV/Cv | 0.56 | ±0.03 | supercell, mesh and strain |
| Cp (J/(K mol of atoms)) | 20.57 | ±0.06 | supercell, mesh and strain; the expansion's bar |
| Vibrational entropy (J/(K mol of atoms)) | 23.29 | ±0.06 | supercell, mesh and strain |
| Static bulk modulus (GPa) | 17.9 | ±0.1 | supercell, mesh and strain |
| Cp (J/(g K)) | 0.737 | ±0.002 | supercell, mesh and strain; the expansion's bar |
| Debye temperature of the hot limit, from the mean square frequency (K) | 671 | not calculated | nothing |

Linear expansion of S5 at 300 K, to first order (10⁻⁶/K)
| Run | Along a | Along b | Along c | Least principal value | Middle | Greatest |
| --- | --- | --- | --- | --- | --- | --- |
| Main | 3.2 | 26.8 | 44.4 | 2.1 | 26.8 | 49.4 |
| Repeated with other settings | 3.2 | 28.5 | 45.9 | 0.2 | 28.4 | 55.1 |

Against temperature
| T (K) | Volume expansion, first order (10⁻⁶/K) | Volume expansion, quasi-harmonic over volume (10⁻⁶/K) | Cp, first order (J/(g K)) | Bulk modulus, quasi-harmonic over volume (GPa) |
| --- | --- | --- | --- | --- |
| 100 | 54.7 | none | 0.345 | none |
| 200 | 71.8 | none | 0.610 | none |
| 300 | 78.3 | none | 0.737 | none |
| 400 | 81.3 | none | 0.803 | none |
| 600 | 83.6 | none | 0.865 | none |

Sources of the error bar on the first-order volume expansion of S5, added in quadrature
| Source | Arithmetic | Change (10⁻⁶/K) |
| --- | --- | --- |
| supercell, mesh and strain | 83.77 − 78.33 | 5.44 |

Limits and warnings
No bar covers anharmonicity beyond the quasi-harmonic level or the functional's error.
For S5 the route over volume gave too little to compare with, so the expansion's bar lacks the two theories' difference, which may be its largest part.
The potential has no spins, so magnetic order, its heat capacity and its coupling to the lattice are left out.
In S5 50% of the rms force at 600 K isn't harmonic, so its values at that temperature and above are rough.
No separate long-range electric term is added to the phonons, so the splitting of longitudinal from transverse optical modes is missing at Γ and rough near it.
Values above room temperature assume that the phase survives. The electrons' heat capacity is left out.

Wall time and hardware
The relaxation and the phonons at rest, under strain and at each volume, with their tests, in the learned potential, for S5 (52 atoms in the cell): 20 s on one H100 and 20 CPU cores, both shared with up to five other calculations.
